# Phonons of S153 in DFT: Sr2HSN

Calculated with VASP (r²SCAN+rVV10) and phonopy.

## The displacements

| Run | Atom | Displacement (Å) | Energy above the undisplaced cell (meV) | Restoring force over displacement (eV/Å²) | Electronic steps |
| --- | --- | --- | --- | --- | --- |
| 1 | H 1 | 0.0101 0.0111 0.0132 | 2.66 | 12.718 | 9 |
| 2 | H 1 | −0.0101 0.0111 −0.0132 | 2.21 | 10.158 | 8 |
| 3 | H 1 | −0.0160 0.0078 0.0092 | 0.62 | 2.833 | 9 |
| 4 | N 17 | 0.0101 0.0111 0.0132 | 2.77 | 13.620 | 9 |
| 5 | N 17 | −0.0101 0.0111 −0.0132 | 3.12 | 17.009 | 9 |
| 6 | N 17 | −0.0160 0.0078 0.0092 | 2.65 | 16.012 | 9 |
| 7 | S 33 | 0.0101 0.0111 0.0132 | 1.23 | 5.308 | 9 |
| 8 | S 33 | −0.0101 0.0111 −0.0132 | 0.93 | 5.677 | 9 |
| 9 | S 33 | −0.0160 0.0078 0.0092 | 1.02 | 5.097 | 9 |
| 10 | Sr 49 | 0.0101 0.0111 0.0132 | 1.06 | 5.334 | 9 |
| 11 | Sr 49 | −0.0101 0.0111 −0.0132 | 1.20 | 5.534 | 9 |
| 12 | Sr 49 | −0.0160 0.0078 0.0092 | 1.06 | 5.415 | 9 |
| 13 | Sr 53 | 0.0101 0.0111 0.0132 | 1.39 | 7.072 | 9 |
| 14 | Sr 53 | −0.0101 0.0111 −0.0132 | 1.37 | 6.603 | 9 |
| 15 | Sr 53 | −0.0160 0.0078 0.0092 | 1.48 | 6.969 | 9 |
| 16 | H 1 | −0.0101 −0.0111 −0.0132 | 2.46 | 12.853 | 9 |
| 17 | H 1 | 0.0101 −0.0111 0.0132 | 1.84 | 10.011 | 9 |
| 18 | H 1 | 0.0160 −0.0078 −0.0092 | 0.46 | 2.501 | 9 |
| 19 | N 17 | −0.0101 −0.0111 −0.0132 | 2.73 | 13.858 | 9 |
| 20 | N 17 | 0.0101 −0.0111 0.0132 | 3.69 | 16.945 | 9 |
| 21 | N 17 | 0.0160 −0.0078 −0.0092 | 3.75 | 15.951 | 9 |
| 22 | S 33 | −0.0101 −0.0111 −0.0132 | 0.91 | 5.325 | 9 |
| 23 | S 33 | 0.0101 −0.0111 0.0132 | 1.36 | 5.724 | 8 |
| 24 | S 33 | 0.0160 −0.0078 −0.0092 | 1.02 | 5.074 | 9 |
| 25 | Sr 49 | −0.0101 −0.0111 −0.0132 | 1.09 | 5.368 | 9 |
| 26 | Sr 49 | 0.0101 −0.0111 0.0132 | 1.02 | 5.524 | 9 |
| 27 | Sr 49 | 0.0160 −0.0078 −0.0092 | 1.11 | 5.389 | 9 |
| 28 | Sr 53 | −0.0101 −0.0111 −0.0132 | 1.46 | 7.095 | 9 |
| 29 | Sr 53 | 0.0101 −0.0111 0.0132 | 1.26 | 6.531 | 9 |
| 30 | Sr 53 | 0.0160 −0.0078 −0.0092 | 1.32 | 6.970 | 9 |

## The run that the report quotes

```
DAV:   3    -0.106826973209E+04   -0.16659E-02   -0.36818E-01   784   0.125E+00    0.784E+00
DAV:   4    -0.106825744875E+04    0.12283E-01   -0.65718E-02   888   0.758E-01    0.267E+00
DAV:   5    -0.106825791993E+04   -0.47118E-03   -0.55435E-03   832   0.182E-01    0.130E+00
DAV:   6    -0.106825794540E+04   -0.25467E-04   -0.83723E-04   992   0.790E-02    0.669E-01
DAV:   7    -0.106825794585E+04   -0.44992E-06   -0.20959E-04   816   0.331E-02    0.178E-01
DAV:   8    -0.106825794902E+04   -0.31737E-05   -0.30048E-05   808   0.176E-02    0.188E-02
DAV:   9    -0.106825794991E+04   -0.88981E-06   -0.41376E-06   536   0.468E-03
   1 F= -.10682579E+04 E0= -.10682579E+04  d E =-.204375E-11
```

```
  FREE ENERGIE OF THE ION-ELECTRON SYSTEM (eV)
  ---------------------------------------------------
  free  energy   TOTEN  =     -1068.25794991 eV

  energy  without entropy=    -1068.25794991  energy(sigma->0) =    -1068.25794991
 POSITION                                       TOTAL-FORCE (eV/Angst)
 -----------------------------------------------------------------------------------
      0.63956      5.35745      1.24157        -0.000728     -0.012151      0.003097
     -4.88178      5.35745     -5.94848        -0.000588     -0.013051      0.002863
     -8.35296     11.41152      1.23752         0.000253     -0.012051      0.001970
     -8.35296      5.35745      1.23752        -0.000042     -0.012863      0.003041
    -13.10326     12.80478      5.94040         0.000094      0.012424     -0.002548
     -7.58192     12.80478     13.13045         0.000818      0.012914     -0.003016
     -4.11074      6.75071      5.94444         0.000061      0.012528     -0.002758
     -4.11074     12.80478      5.94444         0.000693      0.012811     -0.002840
     -5.84633      8.38448      9.53745        -0.076321      0.409192      0.032260
    -11.36767      8.38448      2.34740        -0.000044     -0.011104     -0.002991
     -2.37515      8.38448      2.35144         0.000615     -0.012639     -0.002809
     -2.37515      2.33041      2.35144         0.000777     -0.012538     -0.002921
     -6.61737      9.77774     -2.35548        -0.000551      0.012558      0.002852
     -1.09603      9.77774      4.83457        -0.000861      0.012595      0.002950
    -10.08855      9.77774      4.83053        -0.000776      0.014481      0.002813
    -10.08855     15.83182      4.83053        -0.000197      0.011764      0.003153
    -11.19944     13.43437      2.25094         0.090458     -0.479530      0.020459
    -11.18931      7.36918      2.26413        -0.025037      0.012820      0.006136
     -2.19679      7.36918      2.26817        -0.024479      0.011228      0.005887
     -7.71813      7.36918     -4.92188        -0.026145      0.011220      0.006923
     -1.27439      4.73897      4.91784         0.024784     -0.011729     -0.006454
     -1.27439     10.79304      4.91784         0.025829     -0.011201     -0.007146
    -10.26691     10.79304      4.91380         0.022796     -0.004095     -0.013160
     -4.74557     10.79304     12.10385         0.025032     -0.013325     -0.007131
      0.46120      4.34215      1.32483         0.024737      0.012435     -0.008033
      0.46120     10.39622      1.32483         0.025422      0.011157     -0.007126
     -8.53132     10.39622      1.32079         0.019949      0.014599     -0.003911
     -3.00998     10.39622      8.51084         0.026500      0.011400     -0.005921
    -12.92490     13.82008      5.85713        -0.019483     -0.013917      0.005772
    -12.92490      7.76601      5.85713        -0.026053     -0.010608      0.005999
     -3.93238      7.76601      5.86118        -0.018295     -0.011275      0.002724
     -9.45372      7.76601     -1.32888        -0.026006     -0.011410      0.006741
     -8.27937     10.57183     10.31918        -0.006282      0.005938     -0.008625
    -13.80071     10.57183      3.12913        -0.000381      0.001710     -0.010166
     -4.80819     10.57183      3.13317        -0.005710      0.003100     -0.011330
     -4.80819      4.51776      3.13317        -0.005295      0.001318     -0.010315
     -9.39110      7.54480      7.64180        -0.004209      0.001416      0.007456
     -9.39110     13.59887      7.64180         0.002361      0.001589      0.004608
     -5.91992      7.54480      0.45579         0.004824      0.002571      0.010095
     -0.39858      7.54480      7.64584         0.005361      0.001824      0.010826
     -3.07260     10.61743     -0.45983        -0.004957     -0.002383     -0.010093
     -3.07260      4.56336     -0.45983        -0.004365     -0.002175     -0.010812
     -6.54378     10.61743      6.72618        -0.006860      0.005847     -0.014798
    -12.06512     10.61743     -0.46388        -0.003601     -0.006385     -0.008027
     -4.18433      7.59039     -3.13721         0.002456     -0.002341      0.011368
      1.33701      7.59039      4.05284         0.005415     -0.001616      0.009819
     -7.65551      7.59039      4.04880         0.001215     -0.002011      0.003542
     -7.65551     13.64447      4.04880        -0.004022     -0.003610      0.008013
     -3.05175      7.59257     -0.37649        -0.001714     -0.003157      0.004153
      2.46959      7.59257      6.81356        -0.000568     -0.003500      0.004501
     -6.52293      7.59257      6.80952        -0.003127      0.004409      0.007539
     -6.52293     13.64665      6.80952         0.000849     -0.005511      0.005626
     -5.49327     11.00704      9.44262         0.001844     -0.009077     -0.004389
    -11.01461     11.00704      2.25257        -0.004432      0.046995     -0.008227
     -2.02209     11.00704      2.25661         0.004404     -0.001059      0.000262
     -2.02209      4.95296      2.25661         0.004461     -0.001062      0.000331
      1.31616      4.56554      3.96950         0.001592     -0.003941     -0.004670
     -4.20518      4.56554     -3.22056        -0.000392     -0.002615     -0.004259
     -7.67636     10.61961      3.96545         0.006067     -0.007049     -0.001337
     -7.67636      4.56554      3.96545         0.001052     -0.000262     -0.004818
      0.28650      1.92592      1.33639        -0.002357     -0.001538     -0.000109
      0.28650      7.98000      1.33639        -0.005255     -0.000658      0.001284
     -8.70602      7.98000      1.33235        -0.003425     -0.003601      0.000445
     -3.18467      7.98000      8.52240        -0.012462      0.005086     -0.009157
     -6.97043      7.15519     -2.26066        -0.003835      0.000967     -0.000245
     -1.44909      7.15519      4.92940        -0.005668      0.001617      0.000322
    -10.44160      7.15519      4.92535        -0.002893      0.000269      0.002137
    -10.44160     13.20927      4.92535        -0.008582      0.003625     -0.002802
     -9.41195     10.56965      7.55846         0.003957     -0.000243     -0.001581
    -14.93329     10.56965      0.36841         0.000503      0.006742     -0.004700
     -5.94077     10.56965      0.37245         0.002014      0.003211     -0.004895
     -5.94077      4.51558      0.37245         0.000213      0.003478     -0.004543
    -12.75020     16.23631      5.84558         0.003386      0.002765     -0.000510
    -12.75020     10.18223      5.84558         0.002390     -0.001152      0.002260
     -3.75768     10.18223      5.84962         0.002270     -0.001305      0.001497
     -9.27902     10.18223     -1.34043         0.004418      0.001706     -0.001430
    -13.77986     13.59669      3.21247        -0.003375      0.009377     -0.006890
     -8.25852     13.59669     10.40252        -0.000734      0.001488      0.005573
     -4.78734      7.54262      3.21651        -0.001170      0.003579      0.006438
     -4.78734     13.59669      3.21651         0.001407      0.002987      0.003760
 -----------------------------------------------------------------------------------
    total drift:                                0.000190     -0.000400      0.000588
```

## Frequencies at the wave vectors that the supercell holds, in THz

(0.000, 0.500, 0.500): 1.52 1.52 1.89 1.89 2.02 2.02 2.54 2.54 2.75 2.75 3.22 3.22 3.53 3.53 3.61 3.61 3.84 3.84 4.28 4.28 4.37 4.37 4.66 4.66 5.50 5.50 5.92 5.92 6.13 6.13 6.39 6.39 6.63 6.63 6.81 6.81 7.10 7.10 7.52 7.52 8.28 8.28 9.23 9.23 9.70 9.70 10.33 10.33 11.35 11.35 11.43 11.43 16.07 16.07 16.97 16.97 98.38 98.38 98.44 98.44

(0.500, 0.500, 0.000): 1.90 1.90 2.61 2.61 2.72 2.72 2.78 2.78 2.88 2.88 3.15 3.15 3.32 3.32 3.55 3.55 4.15 4.15 4.41 4.41 4.69 4.69 4.71 4.71 5.57 5.57 5.79 5.79 6.56 6.56 6.56 6.56 6.77 6.77 6.86 6.86 7.25 7.25 7.62 7.62 8.22 8.22 8.60 8.60 9.12 9.12 10.52 10.52 12.03 12.03 12.29 12.29 16.10 16.10 16.38 16.38 98.43 98.43 98.49 98.49

(0.500, 0.000, 0.500): 2.00 2.00 2.27 2.27 2.45 2.45 2.93 2.93 3.09 3.09 3.15 3.15 3.31 3.31 3.69 3.69 3.89 3.89 4.22 4.22 4.51 4.51 5.14 5.14 5.46 5.46 5.83 5.83 6.31 6.31 6.56 6.56 6.73 6.73 7.02 7.02 7.11 7.11 7.61 7.61 8.00 8.00 8.62 8.62 9.30 9.30 10.63 10.63 11.77 11.77 12.62 12.62 16.04 16.04 16.45 16.45 98.33 98.33 98.46 98.46
